# A search under pressure: Dy5Al2N3F12

DFT here is VASP in r²SCAN+rVV10.

S1 at 3 GPa, as DFT relaxed it:
Cc; a 7.687, b 25.203, c 5.885, α 90.0, β 99.8, γ 90.0
Dy 4a 0.990 0.955 0.176
Dy 4a 0.899 0.824 0.841
Dy 4a 0.903 0.737 0.347
Dy 4a 0.795 0.602 0.215
Dy 4a 0.080 0.626 0.817
Al 4a 0.848 0.503 0.987
Al 4a 0.217 0.533 0.119
N 4a 0.996 0.560 0.024
N 4a 0.813 0.999 0.386
N 4a 0.714 0.513 0.210
F 4a 0.777 0.810 0.454
F 4a 0.043 0.788 0.149
F 4a 0.425 0.758 0.224
F 4a 0.908 0.656 0.515
F 4a 0.976 0.670 0.102
F 4a 0.314 0.600 0.115
F 4a 0.694 0.781 0.994
F 4a 0.083 0.893 0.937
F 4a 0.659 0.688 0.212
F 4a 0.783 0.882 0.089
F 4a 0.125 0.889 0.392
F 4a 0.968 0.559 0.539
Dy has 6 to 8 N/F at 2.13–2.44 Å; Al has 4 N/F at 1.81–1.86 Å.

VASP's OSZICAR for S1 at 3 GPa, and the stress from its OUTCAR, to which the script adds a correction for the finite basis (the Pulay stress):
       N       E                     dE             d eps       ncg     rms          rms(c)
DAV:   1    -0.626354426268E+03   -0.62635E+03   -0.86755E+00  7584   0.165E+01    0.583E+00
DAV:   2    -0.626344849180E+03    0.95771E-02   -0.10974E+00  8280   0.498E+00    0.413E+00
DAV:   3    -0.626336689405E+03    0.81598E-02   -0.25793E-01  8696   0.267E+00    0.205E+00
DAV:   4    -0.626329500299E+03    0.71891E-02   -0.76149E-02  8864   0.152E+00    0.701E-01
DAV:   5    -0.626328351911E+03    0.11484E-02   -0.52218E-03  8352   0.369E-01    0.220E-01
DAV:   6    -0.626328515531E+03   -0.16362E-03   -0.18275E-03  8376   0.200E-01    0.136E-01
DAV:   7    -0.626328425892E+03    0.89638E-04   -0.14006E-04  7752   0.747E-02    0.609E-02
DAV:   8    -0.626328379867E+03    0.46025E-04   -0.85695E-05  7184   0.677E-02    0.179E-02
DAV:   9    -0.626328376997E+03    0.28702E-05   -0.63850E-05  6904   0.403E-02
   1 F= -.62632838E+03 E0= -.62632838E+03  d E =-.473274E-17
  in kB      28.20911    28.09773    28.16595     0.00000     0.00000     0.03240
  external pressure =       28.16 kB  Pullay stress =        0.00 kB

S4 at 3 GPa, as DFT relaxed it:
P1; a 5.434, b 7.678, c 13.577, α 81.6, β 88.9, γ 84.1
Dy 0.031 0.007 0.130
Dy 0.535 0.070 0.909
Dy 0.913 0.953 0.410
Dy 0.414 0.729 0.582
Dy 0.916 0.447 0.464
Dy 0.450 0.160 0.602
Dy 0.291 0.688 0.832
Dy 0.796 0.594 0.199
Dy 0.860 0.418 0.757
Dy 0.350 0.295 0.285
Al 0.837 0.698 0.960
Al 0.338 0.674 0.069
Al 0.052 0.292 0.960
Al 0.548 0.265 0.078
N 0.992 0.519 0.897
N 0.490 0.466 0.134
N 0.297 0.163 0.032
N 0.794 0.173 0.003
N 0.001 0.737 0.072
N 0.502 0.767 0.953
F 0.555 0.088 0.392
F 0.114 0.687 0.483
F 0.801 0.197 0.532
F 0.319 0.350 0.471
F 0.626 0.673 0.726
F 0.126 0.623 0.687
F 0.696 0.910 0.573
F 0.103 0.327 0.634
F 0.134 0.201 0.838
F 0.635 0.129 0.196
F 0.003 0.229 0.375
F 0.634 0.455 0.342
F 0.657 0.166 0.742
F 0.313 0.931 0.705
F 0.218 0.987 0.520
F 0.106 0.538 0.317
F 0.657 0.703 0.451
F 0.842 0.833 0.276
F 0.196 0.015 0.283
F 0.619 0.456 0.604
F 0.436 0.806 0.158
F 0.939 0.874 0.867
F 0.497 0.411 0.838
F 0.013 0.331 0.186
Dy has 5 to 9 N/F at 2.11–2.63 Å; Al has 4 N/F at 1.79–1.91 Å.

VASP's OSZICAR for S4 at 3 GPa, and the stress from its OUTCAR, to which the script adds a correction for the finite basis (the Pulay stress):
       N       E                     dE             d eps       ncg     rms          rms(c)
DAV:   1    -0.626006265177E+03   -0.62601E+03   -0.87975E+00  7632   0.166E+01    0.587E+00
DAV:   2    -0.625996404792E+03    0.98604E-02   -0.11255E+00  8376   0.517E+00    0.412E+00
DAV:   3    -0.625988028785E+03    0.83760E-02   -0.24306E-01  8912   0.253E+00    0.211E+00
DAV:   4    -0.625982220852E+03    0.58079E-02   -0.67241E-02  9040   0.146E+00    0.675E-01
DAV:   5    -0.625981085146E+03    0.11357E-02   -0.52436E-03  8456   0.383E-01    0.208E-01
DAV:   6    -0.625981228318E+03   -0.14317E-03   -0.19538E-03  8376   0.217E-01    0.132E-01
DAV:   7    -0.625981154402E+03    0.73916E-04   -0.11928E-04  7872   0.810E-02    0.548E-02
DAV:   8    -0.625981124511E+03    0.29890E-04   -0.93144E-05  7712   0.691E-02    0.185E-02
DAV:   9    -0.625981122836E+03    0.16753E-05   -0.43496E-05  5928   0.377E-02
   1 F= -.62598112E+03 E0= -.62598112E+03  d E =-.146322E-11
  in kB      28.41211    28.47947    28.27533    -0.01529    -0.18392    -0.05945
  external pressure =       28.39 kB  Pullay stress =        0.00 kB

S2 at 3 GPa, as DFT relaxed it:
P1; a 5.514, b 7.692, c 13.766, α 75.4, β 89.2, γ 86.1
Dy 0.059 0.000 0.110
Dy 0.549 0.100 0.902
Dy 0.857 0.950 0.366
Dy 0.420 0.797 0.539
Dy 0.914 0.442 0.453
Dy 0.410 0.244 0.628
Dy 0.303 0.742 0.817
Dy 0.792 0.583 0.183
Dy 0.850 0.512 0.739
Dy 0.329 0.288 0.279
Al 0.845 0.728 0.945
Al 0.340 0.674 0.057
Al 0.060 0.326 0.945
Al 0.560 0.267 0.074
N 0.995 0.565 0.883
N 0.482 0.458 0.127
N 0.311 0.187 0.016
N 0.808 0.194 0.002
N 0.014 0.740 0.058
N 0.515 0.787 0.946
F 0.481 0.039 0.400
F 0.132 0.726 0.444
F 0.734 0.218 0.545
F 0.304 0.366 0.468
F 0.602 0.766 0.697
F 0.154 0.689 0.670
F 0.794 0.875 0.529
F 0.053 0.407 0.615
F 0.125 0.279 0.821
F 0.630 0.122 0.209
F 0.009 0.192 0.391
F 0.644 0.415 0.333
F 0.849 0.819 0.244
F 0.360 0.033 0.762
F 0.259 0.029 0.579
F 0.098 0.524 0.303
F 0.578 0.517 0.599
F 0.654 0.691 0.417
F 0.178 0.021 0.264
F 0.692 0.245 0.745
F 0.436 0.797 0.147
F 0.939 0.924 0.854
F 0.505 0.476 0.826
F 0.001 0.330 0.182
Dy has 5 to 8 N/F at 2.13–2.53 Å; Al has 4 N/F at 1.80–1.94 Å.

VASP's OSZICAR for S2 at 3 GPa, and the stress from its OUTCAR, to which the script adds a correction for the finite basis (the Pulay stress):
       N       E                     dE             d eps       ncg     rms          rms(c)
DAV:   1    -0.626062364440E+03   -0.62606E+03   -0.87629E+00  7528   0.164E+01    0.589E+00
DAV:   2    -0.626046114480E+03    0.16250E-01   -0.10956E+00  8296   0.508E+00    0.410E+00
DAV:   3    -0.626038471639E+03    0.76428E-02   -0.24741E-01  8864   0.256E+00    0.211E+00
DAV:   4    -0.626032250937E+03    0.62207E-02   -0.69768E-02  8936   0.146E+00    0.660E-01
DAV:   5    -0.626031181024E+03    0.10699E-02   -0.50002E-03  8320   0.364E-01    0.217E-01
DAV:   6    -0.626031333650E+03   -0.15263E-03   -0.17465E-03  8416   0.202E-01    0.136E-01
DAV:   7    -0.626031265186E+03    0.68464E-04   -0.10487E-04  7280   0.740E-02    0.618E-02
DAV:   8    -0.626031228995E+03    0.36191E-04   -0.77644E-05  7248   0.669E-02    0.188E-02
DAV:   9    -0.626031228159E+03    0.83670E-06   -0.51914E-05  6296   0.374E-02
   1 F= -.62603123E+03 E0= -.62603123E+03  d E =-.131294E-11
  in kB      26.74461    26.70308    26.80798     0.02067     0.02989     0.00656
  external pressure =       26.75 kB  Pullay stress =        0.00 kB

AlN at 3 GPa, as DFT relaxed it:
P63mc; a 3.088, b 3.088, c 4.942, α 90.0, β 90.0, γ 120.0
Al 2b 0.667 0.333 0.999
N 2b 0.667 0.333 0.381
Al has 4 N at 1.88–1.89 Å.

VASP's OSZICAR for AlN at 3 GPa, and the stress from its OUTCAR, to which the script adds a correction for the finite basis (the Pulay stress):
       N       E                     dE             d eps       ncg     rms          rms(c)
DAV:   1    -0.380543906214E+02   -0.38054E+02   -0.10258E+00  3040   0.373E+00    0.223E+00
DAV:   2    -0.380492339336E+02    0.51567E-02   -0.51549E-02  3952   0.116E+00    0.207E+00
DAV:   3    -0.380494759907E+02   -0.24206E-03   -0.26281E-03  3360   0.195E-01    0.975E-01
DAV:   4    -0.380493325558E+02    0.14343E-03   -0.37022E-04  3360   0.143E-01    0.182E-01
DAV:   5    -0.380492562613E+02    0.76294E-04   -0.24366E-05  3984   0.258E-02    0.453E-02
DAV:   6    -0.380492362066E+02    0.20055E-04   -0.74116E-07  2832   0.411E-03    0.463E-03
DAV:   7    -0.380492320557E+02    0.41509E-05   -0.12248E-07  2592   0.349E-03    0.293E-03
DAV:   8    -0.380492333912E+02   -0.13354E-05   -0.23907E-08  2496   0.853E-04    0.101E-03
DAV:   9    -0.380492340692E+02   -0.67799E-06   -0.83124E-09  2400   0.105E-03
   1 F= -.38049234E+02 E0= -.38049234E+02  d E =-.623373E-18
  in kB      28.79060    28.79060    29.20740    -0.00000     0.00000    -0.00000
  external pressure =       28.93 kB  Pullay stress =        0.00 kB
